# Excerpts of the DFT runs: AlAsXeO5

Calculated with VASP (r²SCAN+rVV10).

The nominal charges in AlAsXeO5 are Al +3, As +5, Xe +2 and O -2.

VASP, the last line of OSZICAR for every state that had DFT:
polymorph S1, state S1, 64 atoms: 1 F= -.68951508E+03 E0= -.68951508E+03  d E =-.558910E-31  mag=     8.0000
    E0 / atoms = -689.51508 / 64 = -10.77367 eV
polymorph S2, state S2, 64 atoms: 1 F= -.68950803E+03 E0= -.68950803E+03  d E =-.128791E-40  mag=     8.0000
    E0 / atoms = -689.50803 / 64 = -10.77356 eV
polymorph S16, state S9, 64 atoms: 1 F= -.68945123E+03 E0= -.68945123E+03  d E =-.133787E-34  mag=     8.0000
    E0 / atoms = -689.45123 / 64 = -10.77268 eV
polymorph S7, state S7, 64 atoms: 1 F= -.68944355E+03 E0= -.68944355E+03  d E =-.570348E-27  mag=     8.0000
    E0 / atoms = -689.44355 / 64 = -10.77256 eV
polymorph S6, state S6, 64 atoms: 1 F= -.68944238E+03 E0= -.68944238E+03  d E =-.293335E-25  mag=     8.0000
    E0 / atoms = -689.44238 / 64 = -10.77254 eV
polymorph S16, state S16, 64 atoms: 1 F= -.68944008E+03 E0= -.68944008E+03  d E =-.133726E-31  mag=     8.0000
    E0 / atoms = -689.44008 / 64 = -10.77250 eV
polymorph S8, state S8, 64 atoms: 1 F= -.68943969E+03 E0= -.68943969E+03  d E =-.220394E-11  mag=     8.0000
    E0 / atoms = -689.43969 / 64 = -10.77250 eV
polymorph S4, state S4, 32 atoms: 1 F= -.34471525E+03 E0= -.34471525E+03  d E =-.689003E-12  mag=     4.0000
    E0 / atoms = -344.71525 / 32 = -10.77235 eV
polymorph S3, state S3, 16 atoms: 1 F= -.17235732E+03 E0= -.17235732E+03  d E =-.488430E-20  mag=     2.0000
    E0 / atoms = -172.35732 / 16 = -10.77233 eV
polymorph S5, state S5, 16 atoms: 1 F= -.17235663E+03 E0= -.17235663E+03  d E =-.195194E-17  mag=     2.0000
    E0 / atoms = -172.35663 / 16 = -10.77229 eV
polymorph S17, state S17, 64 atoms: 1 F= -.68941609E+03 E0= -.68941609E+03  d E =-.699394E-15  mag=     8.0000
    E0 / atoms = -689.41609 / 64 = -10.77213 eV
polymorph S111, state S111, 48 atoms: 1 F= -.51657412E+03 E0= -.51657412E+03  d E =-.104747E-16  mag=     6.0000
    E0 / atoms = -516.57412 / 48 = -10.76196 eV
polymorph S109, state S109, 16 atoms: 1 F= -.17218885E+03 E0= -.17218885E+03  d E =-.404770E-15  mag=     2.0000
    E0 / atoms = -172.18885 / 16 = -10.76180 eV
polymorph S123, state S123, 48 atoms: 1 F= -.51644809E+03 E0= -.51644809E+03  d E =-.245761E-20  mag=     6.0000
    E0 / atoms = -516.44809 / 48 = -10.75934 eV
polymorph S147, state S147, 64 atoms: 1 F= -.68843335E+03 E0= -.68843335E+03  d E =-.250540E-33  mag=     8.0000
    E0 / atoms = -688.43335 / 64 = -10.75677 eV
polymorph S164, state S164, 48 atoms: 1 F= -.51607642E+03 E0= -.51607642E+03  d E =-.807254E-11  mag=     6.0000
    E0 / atoms = -516.07642 / 48 = -10.75159 eV
The same for the competing phases that are in no reaction up to 1200 K:
Al2O3, 10 atoms: 1 F= -.95105512E+02 E0= -.95105512E+02  d E =-.494367E-18
    E0 / atoms = -95.10551 / 10 = -9.51055 eV
As4O6 (a lone molecule), 10 atoms: 1 F= -.10323795E+03 E0= -.10323795E+03  d E =-.151916E-20
    E0 / atoms = -103.23795 / 10 = -10.32380 eV

VASP's OSZICAR for state S16:
       N       E                     dE             d eps       ncg     rms          rms(c)
DAV:   1     0.117031052294E+05    0.11703E+05   -0.12975E+05 14496   0.452E+03
DAV:   2     0.294162054579E+04   -0.87615E+04   -0.81551E+04  8460   0.134E+03
DAV:   3    -0.282938366022E+03   -0.32246E+04   -0.29713E+04 12172   0.455E+02
DAV:   4    -0.832632345610E+03   -0.54969E+03   -0.53980E+03 12312   0.206E+02
DAV:   5    -0.856623766055E+03   -0.23991E+02   -0.23678E+02 11544   0.521E+01
DAV:   6    -0.857638896186E+03   -0.10151E+01   -0.10106E+01 12760   0.995E+00    0.502E+01
DAV:   7    -0.703354709851E+03    0.15428E+03   -0.28838E+01 13912   0.307E+01    0.344E+01
DAV:   8    -0.689188690243E+03    0.14166E+02   -0.12708E+02 14312   0.463E+01    0.172E+01
DAV:   9    -0.689093365113E+03    0.95325E-01   -0.10304E+01 12808   0.127E+01    0.122E+01
DAV:  10    -0.689153511493E+03   -0.60146E-01   -0.13675E+00 13560   0.645E+00    0.696E+00
DAV:  11    -0.689414974532E+03   -0.26146E+00   -0.91744E-01 10912   0.403E+00    0.125E+00
DAV:  12    -0.689435705150E+03   -0.20731E-01   -0.13636E-01 11136   0.147E+00    0.730E-01
DAV:  13    -0.689437594993E+03   -0.18898E-02   -0.29566E-02 13040   0.720E-01    0.351E-01
DAV:  14    -0.689438919540E+03   -0.13245E-02   -0.79007E-03 13128   0.324E-01    0.215E-01
DAV:  15    -0.689440161151E+03   -0.12416E-02   -0.29850E-03 11216   0.222E-01    0.828E-02
DAV:  16    -0.689440226740E+03   -0.65589E-04   -0.60933E-04 11432   0.995E-02    0.565E-02
DAV:  17    -0.689440206271E+03    0.20469E-04   -0.31509E-04 10512   0.700E-02    0.245E-02
DAV:  18    -0.689440184274E+03    0.21997E-04   -0.11864E-04  8616   0.379E-02    0.183E-02
DAV:  19    -0.689440127849E+03    0.56425E-04   -0.77836E-05  8144   0.353E-02    0.135E-02
DAV:  20    -0.689440083254E+03    0.44595E-04   -0.98406E-05  7592   0.408E-02    0.109E-02
DAV:  21    -0.689440077131E+03    0.61230E-05   -0.96410E-05  8312   0.266E-02
   1 F= -.68944008E+03 E0= -.68944008E+03  d E =-.133726E-31  mag=     8.0000

VASP's OUTCAR for state S16, positions and forces, with the atoms in the order O O O O O O O O O O O O O O O O O O O O O O O O O O O O O O O O O O O O O O O O Al Al Al Al Al Al Al Al As As As As As As As As Xe Xe Xe Xe Xe Xe Xe Xe:
 POSITION                                       TOTAL-FORCE (eV/Angst)
 -----------------------------------------------------------------------------------
      1.72671      6.42285     11.31787        -0.001972      0.001246      0.006362
      1.77335      9.49417      1.04468         0.001961     -0.001070     -0.010336
      4.54015      7.88505      1.61047        -0.002869      0.003424     -0.001449
      3.14629      7.01497     24.39566         0.021540      0.004987      0.025225
      0.31943      7.01345     24.39925        -0.024503      0.010858      0.001390
      4.50329      9.35636     24.40809        -0.008687     -0.028779     -0.015245
      3.07405      7.20309     13.57244        -0.020849     -0.016963     -0.033925
      0.36607      7.20558     13.56442         0.023879     -0.018490     -0.021757
      1.71571      4.86228     13.57135         0.007775      0.016894     -0.025424
      4.48869      4.82775     11.88085         0.001147     -0.001226      0.008411
      1.78526      6.30072      1.69593         0.001546      0.008337      0.009235
      1.72451      0.03441     10.67065         0.000450     -0.003338     -0.021949
      4.48898      8.01608     11.23055        -0.001018     -0.005176     -0.009208
      3.14119      7.23586      8.97672         0.021284      0.006052      0.004696
      0.31249      7.23313      8.97544        -0.020808      0.008395      0.003238
      4.49952     -0.00764      8.99059        -0.005331     -0.027595     -0.002796
      3.12835      7.08038      3.95499        -0.017962     -0.004878     -0.022600
      0.42292      7.08045      3.94176         0.019699     -0.008406      0.000471
      1.77336      4.73493      3.93860         0.008154      0.028171      0.008750
      4.55246      4.69861      2.26638        -0.003407      0.001241      0.011403
      4.48947      1.63481     11.32429        -0.002378      0.000023      0.003587
      4.55133      4.69766      1.05655        -0.001533      0.001123     -0.007617
      1.79340      3.09144      1.60216         0.000633     -0.000939     -0.000051
      0.37969      2.22123     24.39639         0.029813      0.010648      0.001444
      3.08849      2.22407     24.38087        -0.009923      0.001860      0.050520
      1.72669      4.56483     24.40279         0.014942     -0.025788     -0.009028
      0.30592      2.41383     13.56625        -0.023326     -0.014381     -0.012444
      3.13444      2.41286     13.57323         0.017618     -0.010769     -0.023450
      4.49031      0.06870     13.56989        -0.006795      0.029675      0.000704
      1.72147      0.03329     11.88046         0.000954     -0.000331      0.015852
      4.53310      1.51420      1.69776        -0.003368      0.004575      0.010070
      4.49459      4.82683     10.67103        -0.001232     -0.002618     -0.015275
      1.72664      3.22982     11.23106         0.001512     -0.004938     -0.008591
      0.37670      2.43988      8.98058         0.021302      0.016403      0.004038
      3.08056      2.44125      8.98113        -0.013686      0.009305      0.007963
      1.72780      4.78599      8.97916         0.004423     -0.022116      0.004618
      0.36166      2.28922      3.93443        -0.025009     -0.008558      0.008185
      3.19081      2.28702      3.95879         0.005930     -0.000392     -0.037567
      4.54736      9.53072      3.93498        -0.013769      0.030924      0.017131
      1.77308      9.48746      2.25447         0.001024      0.004472      0.016181
      4.48748      8.01981     12.96487         0.001958     -0.003361      0.001471
      1.73348      6.19806     25.00367        -0.001738     -0.000859     -0.004484
      4.54301      7.89373      3.34388        -0.001461      0.002612      0.010002
      1.72713      6.41938      9.58300        -0.000761     -0.001815      0.000129
      1.72163      3.22974     12.96545        -0.001644     -0.000915      0.002208
      4.49716      1.40773     25.00480        -0.000752      0.000662     -0.003237
      1.78046      3.10133      3.33685         0.002994     -0.000678      0.006525
      4.49432      1.62683      9.59052         0.001589     -0.002184     -0.003069
      1.72085      6.42379     12.98946         0.000093      0.005812      0.014872
      4.49870      7.79237     24.98151         0.004106      0.010567     -0.006849
      1.77811      6.29981      3.36673        -0.005682     -0.000223      0.024495
      4.49385      8.01551      9.55935         0.002947      0.005287      0.005608
      4.48836      1.63251     12.99519         0.009048     -0.010146     -0.006068
      1.73607      2.99931     24.97217        -0.015825      0.005845     -0.000232
      4.54153      1.50840      3.36895         0.011555     -0.004343      0.013145
      1.72799      3.22406      9.55989        -0.002135     -0.005200     -0.010802
      1.68963      2.99583     19.07984         0.002529      0.003432     -0.007374
      1.74968      9.32240     21.87364        -0.002915      0.010093      0.000335
      4.46485      4.72639     16.16326         0.002561      0.005852      0.002723
      4.52448      8.00758     18.91301        -0.003286     -0.001550      0.003335
      4.47853      4.71499     21.83884         0.001518     -0.001951      0.000531
      1.73339      0.03889     16.06178        -0.000004     -0.004031      0.012018
      1.75471     -0.02447      6.46748        -0.002442     -0.002538      0.001440
      4.52059      4.76199      6.46708         0.000586     -0.002228      0.002518
 -----------------------------------------------------------------------------------
    total drift:                                0.006355      0.004513     -0.127693
